# A search for the first decomposition for S1: K3CrB2O6

Its self-consistent runs, the preliminary ones and those for corrections included. Energies and band edges depend on the cutoff and k-points, and different programs and functionals share no zero
| Program | Functional | Cutoff (eV) | Cell | Å³/atom | k-points | Energy (eV) | Pressure (GPa) | Largest force (eV/Å) |
| --- | --- | --- | --- | --- | --- | --- | --- | --- |
| VASP | r2scan+rvv10 (spin) | 500 | K6B6O12 | 14.205 | 6 | −221.92091 |  | 0.1234 |
| VASP | r2scan+rvv10 | 600 | K6B6O12 | 13.740 | 6 | −221.97151 | 0.033 | 0.0063 |
| VASP | r2scan+rvv10 | 600 | K6B6O12 | 13.740 | 14 | −221.97269 | 0.030 | 0.0065 |
| VASP | r2scan+rvv10 (spin) | 500 | K2Cr2O4 | 12.026 | 14 | −90.05021 |  | 0.0015 |
| VASP | r2scan+rvv10 (spin) | 600 | K2Cr2O4 | 11.861 | 10 | −90.08221 | −0.075 | 0.0049 |
| VASP | r2scan+rvv10 | 500 | K2Cr2O4 | 11.861 | 14 | −85.34917 |  | 0.1841 |
| VASP | r2scan+rvv10 (spin) | 500 | K2Cr2O4 | 11.861 | 14 | −90.05726 |  | 0.0080 |
| VASP | r2scan+rvv10 (spin) | 500 | K2Cr2O4 | 11.861 | 14 | −90.05810 |  | 0.0057 |
| VASP | r2scan+rvv10 (spin) | 500 | K4Cr4O8 | 11.861 | 16 | −180.15226 |  | 0.1152 |
| VASP | r2scan+rvv10 (spin) | 500 | K4Cr4O8 | 11.861 | 16 | −180.15258 |  | 0.1160 |
| VASP | r2scan+rvv10 (spin) | 600 | K4Cr4O8 | 11.800 | 8 | −180.22134 | −0.050 | 0.0036 |
| VASP | r2scan+rvv10 (spin) | 500 | K4O4 | 18.690 | 12 | −65.54158 |  | 0.0866 |
| VASP | r2scan+rvv10 | 600 | K4O4 | 18.402 | 12 | −65.55092 | 0.001 | 0.0019 |
| VASP | r2scan+rvv10 | 600 | K4O4 | 18.402 | 36 | −65.55097 | −0.010 | 0.0021 |
| VASP | r2scan+rvv10 (spin) | 500 | K6O2 | 39.413 | 14 | −67.59445 |  | 0.1398 |
| VASP | r2scan+rvv10 (spin) | 600 | K6O2 | 40.393 | 14 | −67.63940 | 0.008 | 0.0070 |
| VASP | r2scan+rvv10 | 500 | K6O2 | 40.393 | 51 | −67.58356 |  | 0.0435 |
| VASP | r2scan+rvv10 (spin) | 500 | K6O2 | 40.393 | 51 | −67.61924 |  | 0.0427 |
| VASP | r2scan+rvv10 (spin) | 600 | K6O2 | 40.393 | 82 | −67.62778 | 0.044 | 0.0377 |
| VASP | r2scan+rvv10 (spin) | 500 | K2O1 | 21.466 | 8 | −25.73652 |  | 0.0000 |
| VASP | r2scan+rvv10 | 600 | K2O1 | 21.039 | 8 | −25.74049 | −0.046 | 0.0000 |
| VASP | r2scan+rvv10 | 600 | K2O1 | 21.039 | 20 | −25.74082 | −0.023 | 0.0000 |
| VASP | r2scan+rvv10 (spin) | 500 | K16O8 | 20.898 | 5 | −205.82529 |  | 0.1709 |
| VASP | r2scan+rvv10 | 600 | K16O8 | 21.012 | 5 | −205.92420 | −0.008 | 0.0018 |
| VASP | r2scan+rvv10 | 600 | K16O8 | 21.012 | 16 | −205.92673 | 0.010 | 0.0018 |
| VASP | r2scan+rvv10 (spin) | 500 | K4O2 | 22.678 | 12 | −51.26183 |  | 0.0982 |
| VASP | r2scan+rvv10 | 600 | K4O2 | 21.020 | 10 | −51.48029 | −0.009 | 0.0030 |
| VASP | r2scan+rvv10 | 600 | K4O2 | 21.012 | 10 | −51.48041 | −0.001 | 0.0005 |
| VASP | r2scan+rvv10 | 600 | K4O2 | 21.012 | 36 | −51.48141 | 0.012 | 0.0004 |
| VASP | r2scan+rvv10 (spin) | 500 | Cr4O6 | 9.773 | 13 | −125.14555 |  | 0.0436 |
| VASP | r2scan+rvv10 (spin) | 600 | Cr4O6 | 9.686 | 10 | −125.20748 | 0.102 | 0.0005 |
| VASP | r2scan+rvv10 | 500 | Cr4O6 | 9.686 | 13 | −117.00098 |  | 1.2994 |
| VASP | r2scan+rvv10 (spin) | 500 | Cr4O6 | 9.686 | 13 | −125.14691 |  | 0.0029 |
| VASP | r2scan+rvv10 (spin) | 500 | Cr4O6 | 9.686 | 13 | −125.13954 |  | 0.4577 |
| VASP | r2scan+rvv10 (spin) | 500 | Cr4O6 | 9.686 | 13 | −125.25606 |  | 0.2017 |
| VASP | r2scan+rvv10 (spin) | 500 | Cr4O6 | 9.686 | 13 | −125.39213 |  | 0.3998 |
| VASP | r2scan+rvv10 (spin) | 500 | Cr8O12 | 9.686 | 16 | −250.62409 |  | 0.5019 |
| VASP | r2scan+rvv10 (spin) | 600 | Cr4O6 | 9.569 | 10 | −125.51719 | 0.011 | 0.0075 |
| VASP | r2scan+rvv10 (spin) | 600 | Cr8O12 | 9.587 | 8 | −250.88161 | 0.010 | 0.0080 |
| VASP | r2scan+rvv10 (spin) | 500 | K8B16O28 | 12.033 | 7 | −478.45802 |  | 0.1238 |
| VASP | r2scan+rvv10 | 600 | K8B16O28 | 11.662 | 4 | −478.59087 | −0.050 | 0.0330 |
| VASP | r2scan+rvv10 | 600 | K8B16O28 | 11.662 | 22 | −478.59110 | −0.076 | 0.0326 |
